# More states and competing phases in DFT: K2Rb2AgHgAs6S18

DFT here is VASP in r²SCAN+rVV10.

Rb2AgAs3S6, as DFT relaxed it:
P21/c; a 12.413, b 7.499, c 17.629, α 90.0, β 129.7, γ 90.0
Rb 4e 0.576 0.402 0.229
Rb 4e 0.772 0.875 0.608
Ag 4e 0.525 0.482 0.419
As 4e 0.216 0.589 0.343
As 4e 0.157 0.463 0.128
As 4e 0.109 0.848 0.988
S 4e 0.052 0.738 0.340
S 4e 0.589 0.248 0.556
S 4e 0.115 0.706 0.190
S 4e 0.334 0.326 0.260
S 4e 0.269 0.619 0.083
S 4e 0.751 0.576 0.460
Rb has 7 or 8 S at 3.32–3.64 Å; Ag has 4 S at 2.51–2.66 Å; As has 3 S at 2.18–2.35 Å.

The relaxation of Rb2AgAs3S6 on the coarser k-mesh, printed by the script:
step   energy/eV  volume/Å³  force/(eV/Å)  pressure/GPa  cycles
   1   -589.9706   1347.913         0.148        -1.024      18
   2  -590.11822    1321.13        0.1435          -0.7      17
   3  -590.23038   1300.497        0.1005        -0.499      15
   4  -590.30423   1270.855        0.0517        -0.102      18
   5  -590.31136   1262.948        0.0149         0.014      17

VASP's OSZICAR for Rb2AgAs3S6, on the final 3×2×2 k-mesh:
       N       E                     dE             d eps       ncg     rms          rms(c)
DAV:   1    -0.590354864165E+03   -0.59035E+03   -0.12712E+01  5824   0.150E+01    0.497E+00
DAV:   2    -0.590258343980E+03    0.96520E-01   -0.12775E+00  7192   0.800E+00    0.205E+01
DAV:   3    -0.590274726982E+03   -0.16383E-01   -0.22245E-01  7148   0.111E+00    0.199E+01
DAV:   4    -0.590312029415E+03   -0.37302E-01   -0.86379E-02  8192   0.263E+00    0.184E+01
DAV:   5    -0.590346719079E+03   -0.34690E-01   -0.10005E-01  8516   0.114E+00    0.161E+01
DAV:   6    -0.590333450863E+03    0.13268E-01   -0.37345E-02  7256   0.517E-01    0.866E+00
DAV:   7    -0.590476933092E+03   -0.14348E+00   -0.18648E-01  6946   0.381E+00    0.843E+00
DAV:   8    -0.590536274844E+03   -0.59342E-01   -0.13152E-01  7120   0.993E-01    0.825E+00
DAV:   9    -0.590527464035E+03    0.88108E-02   -0.38213E-03  8078   0.176E-01    0.815E+00
DAV:  10    -0.590525054267E+03    0.24098E-02   -0.48605E-04  7728   0.580E-02    0.817E+00
DAV:  11    -0.590512112021E+03    0.12942E-01   -0.10237E-03  7084   0.227E-01    0.935E+00
DAV:  12    -0.590528015577E+03   -0.15904E-01   -0.72615E-04  6280   0.281E-01    0.985E+00
DAV:  13    -0.590472362790E+03    0.55653E-01   -0.76950E-03  6720   0.963E-01    0.889E+00
DAV:  14    -0.590415832729E+03    0.56530E-01   -0.34971E-02  7336   0.109E+00    0.737E+00
DAV:  15    -0.590408628075E+03    0.72047E-02   -0.97548E-03  6232   0.231E-01    0.700E+00
DAV:  16    -0.590398968343E+03    0.96597E-02   -0.11208E-03  6088   0.248E-01    0.651E+00
DAV:  17    -0.590322556067E+03    0.76412E-01   -0.50878E-02  7160   0.205E+00    0.438E+00
DAV:  18    -0.590277582070E+03    0.44974E-01   -0.13709E-01  7768   0.209E+00    0.189E+00
DAV:  19    -0.590270359490E+03    0.72226E-02   -0.33404E-02  7568   0.769E-01    0.120E+00
DAV:  20    -0.590266451457E+03    0.39080E-02   -0.62716E-03  6840   0.533E-01    0.972E-01
DAV:  21    -0.590264799015E+03    0.16524E-02   -0.66200E-03  6688   0.341E-01    0.668E-01
DAV:  22    -0.590264445638E+03    0.35338E-03   -0.54281E-04  6728   0.133E-01    0.354E-01
DAV:  23    -0.590264247902E+03    0.19774E-03   -0.24797E-04  4880   0.744E-02    0.277E-01
DAV:  24    -0.590263820835E+03    0.42707E-03   -0.79760E-04  6328   0.235E-01    0.448E-01
DAV:  25    -0.590263833662E+03   -0.12827E-04   -0.11404E-03  6328   0.142E-01    0.280E-01
DAV:  26    -0.590263866984E+03   -0.33321E-04   -0.66053E-05  3760   0.498E-02    0.131E-01
DAV:  27    -0.590263868134E+03   -0.11502E-05   -0.26599E-05  3120   0.349E-02
   1 F= -.59026387E+03 E0= -.59026387E+03  d E =-.210611E-21

KAsS2, as DFT relaxed it:
Cc; a 7.481, b 10.119, c 12.079, α 90.0, β 108.0, γ 90.0
K 4a 0.508 0.278 0.737
K 4a 0.560 0.022 0.496
As 4a 0.498 0.656 0.829
As 4a 0.553 0.576 0.559
S 4a 0.769 0.015 0.791
S 4a 0.177 0.123 0.022
S 4a 0.712 0.722 0.500
S 4a 0.218 0.053 0.757
K has 7 S at 3.07–3.69 Å; As has 3 S at 2.16–2.33 Å.

The relaxation of KAsS2 on the coarser k-mesh, printed by the script:
step   energy/eV  volume/Å³  force/(eV/Å)  pressure/GPa  cycles
   1  -164.91868    465.694        0.1196        -0.681       9
   2  -164.96416    456.432        0.1231        -0.441      11
   3  -165.01573    444.163         0.067        -0.182      10
   4  -165.03025    433.333        0.0315          0.09      10
   5  -165.03094     434.77        0.0085         0.033      12

VASP's OSZICAR for KAsS2, on the final 4×4×2 k-mesh:
       N       E                     dE             d eps       ncg     rms          rms(c)
DAV:   1    -0.165067572670E+03   -0.16507E+03   -0.40503E+00  3160   0.109E+01    0.220E+00
DAV:   2    -0.165032548182E+03    0.35024E-01   -0.37279E-01  3952   0.499E+00    0.174E+00
DAV:   3    -0.165025799839E+03    0.67483E-02   -0.86485E-02  4104   0.142E+00    0.863E-01
DAV:   4    -0.165026752944E+03   -0.95310E-03   -0.16444E-02  3584   0.794E-01    0.405E-01
DAV:   5    -0.165026711712E+03    0.41231E-04   -0.30255E-03  4384   0.346E-01    0.108E-01
DAV:   6    -0.165026711018E+03    0.69441E-06   -0.52397E-04  3928   0.143E-01    0.561E-02
DAV:   7    -0.165026701541E+03    0.94776E-05   -0.11075E-04  3816   0.634E-02    0.231E-02
DAV:   8    -0.165026693703E+03    0.78379E-05   -0.20805E-05  2976   0.414E-02    0.118E-02
DAV:   9    -0.165026690650E+03    0.30524E-05   -0.81125E-06  2040   0.169E-02
   1 F= -.16502669E+03 E0= -.16502669E+03  d E =-.130762E-24

AgHgAsS3, as DFT relaxed it:
Cc; a 6.663, b 11.263, c 7.757, α 90.0, β 115.1, γ 90.0
Ag 4a 0.499 0.518 0.747
Hg 4a 0.521 0.179 0.779
As 4a 0.524 0.850 0.791
S 4a 0.397 0.372 0.941
S 4a 0.471 0.290 0.485
S 4a 0.429 0.993 0.424
Ag has 4 S at 2.50–2.90 Å; Hg has 4 S at 2.45–2.81 Å; As has 3 S at 2.27–2.31 Å.

The relaxation of AgHgAsS3 on the coarser k-mesh, printed by the script:
step   energy/eV  volume/Å³  force/(eV/Å)  pressure/GPa  cycles
   1  -212.78661    275.886        0.1122        -1.355      11
   2  -212.83451    270.396        0.1039        -0.745      14
   3  -212.86462    263.815        0.0602        -0.041      14
   4  -212.86687    263.165        0.0409         0.171      13
   5  -212.86799    263.547        0.0055         0.037      13

VASP's OSZICAR for AgHgAsS3, on the final 5×5×4 k-mesh:
       N       E                     dE             d eps       ncg     rms          rms(c)
DAV:   1    -0.212869371493E+03   -0.21287E+03   -0.30119E+00  7568   0.136E+01    0.255E+00
DAV:   2    -0.212870590581E+03   -0.12191E-02   -0.18748E-01  9768   0.376E+00    0.186E+00
DAV:   3    -0.212870629543E+03   -0.38962E-04   -0.29817E-02  9024   0.128E+00    0.594E-01
DAV:   4    -0.212870313279E+03    0.31626E-03   -0.44940E-03  8552   0.679E-01    0.384E-01
DAV:   5    -0.212870358246E+03   -0.44966E-04   -0.88876E-04  9448   0.150E-01    0.134E-01
DAV:   6    -0.212870276891E+03    0.81354E-04   -0.22041E-04  8720   0.161E-01    0.237E-02
DAV:   7    -0.212870282404E+03   -0.55122E-05   -0.41266E-05  7496   0.418E-02    0.215E-02
DAV:   8    -0.212870284207E+03   -0.18032E-05   -0.25833E-06  3960   0.150E-02
   1 F= -.21287028E+03 E0= -.21287028E+03  d E =-.328492-106

RbAg2As3S6, as DFT relaxed it:
P21/c; a 9.569, b 7.390, c 18.979, α 90.0, β 120.0, γ 90.0
Rb 4e 0.159 0.676 0.666
Ag 4e 0.450 0.963 0.416
Ag 4e 0.346 0.988 0.001
As 4e 0.951 0.352 0.147
As 4e 0.655 0.872 0.223
As 4e 0.209 0.118 0.580
S 4e 0.459 0.745 0.609
S 4e 0.134 0.299 0.764
S 4e 0.403 0.220 0.188
S 4e 0.743 0.805 0.518
S 4e 0.736 0.205 0.129
S 4e 0.014 0.706 0.451
Rb has 9 S at 3.42–3.77 Å; Ag has 3 S at 2.45–2.74 Å; As has 3 S at 2.20–2.32 Å.

The relaxation of RbAg2As3S6 on the coarser k-mesh, printed by the script:
step   energy/eV  volume/Å³  force/(eV/Å)  pressure/GPa  cycles
   1  -591.66872    1228.42        0.1414        -0.934      12
   2  -591.81109   1204.008        0.1453        -0.611      16
   3  -591.92298   1174.967          0.05        -0.161      15
   4  -591.93451   1162.169        0.0207         0.058      17

VASP's OSZICAR for RbAg2As3S6, on the final 3×3×2 k-mesh:
       N       E                     dE             d eps       ncg     rms          rms(c)
DAV:   1    -0.592507929709E+03   -0.59251E+03   -0.16287E+01  7456   0.202E+01    0.232E+01
DAV:   2    -0.591926362191E+03    0.58157E+00   -0.29409E+00  7280   0.124E+01    0.453E+00
DAV:   3    -0.591954741395E+03   -0.28379E-01   -0.12949E+00  9480   0.407E+00    0.106E+01
DAV:   4    -0.591964132104E+03   -0.93907E-02   -0.28018E-01  8288   0.393E+00    0.261E+00
DAV:   5    -0.591954245884E+03    0.98862E-02   -0.45135E-02  7568   0.124E+00    0.768E+00
DAV:   6    -0.591951615747E+03    0.26301E-02   -0.21217E-02  8808   0.559E-01    0.422E+00
DAV:   7    -0.591950467544E+03    0.11482E-02   -0.10874E-02  8704   0.465E-01    0.121E-01
DAV:   8    -0.591950787359E+03   -0.31982E-03   -0.15428E-03  7872   0.187E-01    0.494E-01
DAV:   9    -0.591950777815E+03    0.95440E-05   -0.23211E-04  6408   0.830E-02    0.815E-01
DAV:  10    -0.591950660026E+03    0.11779E-03   -0.24972E-04  6328   0.933E-02    0.174E-01
DAV:  11    -0.591950666924E+03   -0.68989E-05   -0.18499E-04  5584   0.450E-02    0.530E-02
DAV:  12    -0.591950668724E+03   -0.17991E-05   -0.96227E-06  2832   0.153E-02
   1 F= -.59195067E+03 E0= -.59195067E+03  d E =-.239715E-17

KAsS3, as DFT relaxed it:
P21; a 4.600, b 7.444, c 7.659, α 90.0, β 98.9, γ 90.0
K 2a 0.446 0.495 0.816
As 2a 0.777 0.017 0.756
S 2a 0.596 0.368 0.432
S 2a 0.014 0.307 0.079
S 2a 0.092 0.063 0.543
K has 8 S at 3.27–3.76 Å; As has 3 S at 2.14–2.37 Å; S–S contacts of 2.03 Å.

The relaxation of KAsS3 on the coarser k-mesh, printed by the script:
step  energy/eV  volume/Å³  force/(eV/Å)  pressure/GPa  cycles
   1  -98.11183    272.303        0.1112        -0.571      10
   2  -98.13385    266.886        0.1126        -0.265       9
   3  -98.16312    259.258        0.0357         0.063      10
   4  -98.16408    259.074        0.0188         0.093      11

VASP's OSZICAR for KAsS3, on the final 5×3×3 k-mesh:
       N       E                     dE             d eps       ncg     rms          rms(c)
DAV:   1    -0.981984038946E+02   -0.98198E+02   -0.23424E+00  2128   0.978E+00    0.168E+00
DAV:   2    -0.981705861244E+02    0.27818E-01   -0.23861E-01  2772   0.408E+00    0.141E+00
DAV:   3    -0.981676451740E+02    0.29410E-02   -0.49068E-02  2816   0.126E+00    0.854E-01
DAV:   4    -0.981683480930E+02   -0.70292E-03   -0.80215E-03  2536   0.504E-01    0.308E-01
DAV:   5    -0.981682612940E+02    0.86799E-04   -0.12316E-03  3008   0.218E-01    0.105E-01
DAV:   6    -0.981682686054E+02   -0.73113E-05   -0.18461E-04  2824   0.697E-02    0.668E-02
DAV:   7    -0.981682569989E+02    0.11606E-04   -0.53266E-05  2632   0.497E-02    0.138E-02
DAV:   8    -0.981682554480E+02    0.15509E-05   -0.22491E-05  2300   0.226E-02
   1 F= -.98168255E+02 E0= -.98168255E+02  d E =-.124677E-24
